# Thermal expansion and heat capacity: NaB4SbF16, polymorph S2

The nominal charges in NaB4SbF16 are Na +1, B +3, Sb +3 and F -1.

The phonons here are calculated in the learned interatomic potential that was used for the structure search.

Polymorph S2's values are those of ordering S2 (P1, 44 atoms) alone. It stands for 100% of the weight at 300 K, which is its own and that of any other orderings that weren't calculated and are assigned to it. It is periodic, so disorder among the sites isn't included.

## Polymorph S2

The ordering (P1, 44 atoms) was taken from DFT and relaxed again in the learned potential, since phonons need a structure at rest in the forces that are used. Its volume went from 11.833 to 12.242 Å³ per atom, a change of 3.5%, and the furthest that an atom moved within the cell was 0.161 Å. The conventional cell is then a = 6.446, b = 8.666 and c = 10.938 Å, with α = 111.6°, β = 106.7° and γ = 91.1°.

The force constants come from moving each of the 44 atoms of the primitive cell by ±0.02 Å along three axes, in a supercell of 3344 atoms. On a mesh of 10×8×6 wave vectors, which avoids Γ, the frequencies reach 40.30 THz and average 13.12 THz. As interpolated, the lowest is imaginary, at 0.10i THz, and the 0.00% of the modes that are imaginary or under 0.1 THz are left out of every sum.

The softest interpolated modes were calculated again in supercells that hold their wave vectors, which are given in the conventional cell's reciprocal axes.

| q | Atoms in the supercell | Lowest mode as interpolated (THz) | Calculated directly (THz) |
| --- | --- | --- | --- |
| (−1/15, −1/15, 1/15) | 660 | 0.13i | 0.21 |
| (1/2, 0, 1/2) | 88 | 0.14i | 0.21 |

The harmonic modes give the following.

| T (K) | Heat capacity at a fixed cell (J/(K mol of atoms)) | Vibrational entropy (J/(K mol of atoms)) |
| --- | --- | --- |
| 50 | 5.25 | 3.43 |
| 100 | 9.33 | 8.45 |
| 150 | 12.11 | 12.78 |
| 200 | 14.29 | 16.57 |
| 250 | 16.03 | 19.96 |
| 300 | 17.43 | 23.01 |
| 350 | 18.57 | 25.78 |
| 400 | 19.51 | 28.33 |
| 450 | 20.27 | 30.67 |
| 500 | 20.90 | 32.84 |
| 600 | 21.86 | 36.74 |
| 700 | 22.54 | 40.16 |
| 800 | 23.02 | 43.21 |
| 900 | 23.38 | 45.94 |
| 1000 | 23.65 | 48.42 |

As a test, six supercells were drawn from the harmonic phonons' own distribution of displacements, with zero-point motion. This is the rms force that the harmonic constants miss in them, as a share of the whole, at the first of 100, 300 and 600 K where it passes 40%. The test's supercell is smaller than the phonons', and has harmonic constants of its own. A large share need not shift an element's mean frequency much.

| T (K) | All atoms of S2 | B | F | Na | Sb |
| --- | --- | --- | --- | --- | --- |
| 100 | 28% | 25% | 30% | 41% | 25% |
| 300 | 56% | 37% | 65% | 68% | 38% |

Polymorph S2's thermal expansion couldn't be calculated. To first order, warming to 300 K would strain it by 1.7% in the mean and 3.4% along one direction, and that theory is used only up to 1.7% and 3%. On the 10×8×6 mesh that gives the expansion, which can miss softer modes between its points, its lowest interpolated branch reaches 0.10i THz, and so soft a branch can make the strains from warming far too large. With the force constants interpolated between the supercell's own wave vectors, S2 has imaginary modes down to 0.14i THz, which are left out of any sum that meets them. At q = (1/2, 0, 1/2) in the conventional cell's reciprocal axes, interpolation gives 0.14i THz, and a supercell that holds that wave vector gives 0.21 THz. So that mode is an artefact of the interpolation. In S2 56% of the rms force at 300 K isn't harmonic, so its values at that temperature and above are rough. For Na in S2 41% of the rms force isn't harmonic at 100 K, so that element's motion is rough from there. No separate long-range electric term is added to the phonons, so the splitting of longitudinal from transverse optical modes is missing at Γ and rough near it. Values above room temperature assume that the phase survives.
